# Thermal conductivity of the lattice: Lu2Cr3I12F3, polymorph S8

The nominal charges in Lu2Cr3I12F3 are Lu +3, Cr +3, I -1 and F -1.

Thermal conductivity of the lattice of polymorph S8, from three-phonon and isotope scattering in the learned potential (phono3py, relaxation times, with the terms between branches)
| T (K) | Mean over directions (W/(m K)) | Share from coherence between branches |
| --- | --- | --- |
| 100 | 1.40 | 4% |
| 200 | 0.750 | 11% |
| 300 | 0.546 | 19% |
| 600 | 0.351 | 36% |
| 900 | 0.289 | 48% |

At 300 K, in W/(m K)
| Mean | Error bar | Along a | Along b | Along c | Mean with 30 nm grains |
| --- | --- | --- | --- | --- | --- |
| 0.55 | ±0.12 | 0.507 | 0.798 | 0.361 | 0.349 |

Sources of the error bar of S8, added in quadrature
| Source | Arithmetic | Change (W/(m K)) |
| --- | --- | --- |
| Mesh, carried on to an endless one | (0.546 − 0.499)/(∛(112/40) − 1) | 0.115 |
| Range of the constants | 0.506 − 0.499 | 0.007 |

Diffusivity κ/C and effusivity √(κC) of S8, from the mean conductivity and the harmonic heat capacity
| T (K) | κ (W/(m K)) | C (MJ/(m³ K)) | Diffusivity (mm²/s) | Effusivity (W √s/(m² K)) |
| --- | --- | --- | --- | --- |
| 100 | 1.40 | 0.884 | 1.59 | 1110 |
| 300 | 0.546 | 1.16 | 0.471 | 800 |
| 600 | 0.351 | 1.21 | 0.291 | 650 |

The modes of S8 at 300 K, with medians weighted by the heat carried as particles
| Median frequency (THz) | Speed (km/s) | Lifetime (ps) | Mean free path (nm) |
| --- | --- | --- | --- |
| 0.6 | 1.07 | 20 | 25 |

Anharmonicity of S8
| T (K) | Width ÷ frequency, capped at 100%, mean by heat capacity | Heat capacity in overdamped modes | Anharmonic share of the rms force |
| --- | --- | --- | --- |
| 100 | 0.5% | 0.0% | 17% |
| 300 | 1.4% | 0.0% | 26% |
| 600 | 2.7% | 0.0% | 32% |

Limits and warnings
The bar is the mean's alone, and covers the mesh and the range of the third-order constants, but those constants weren't tested against DFT for S8. It doesn't cover the harmonic supercell's size, four-phonon scattering, the shift of frequencies with temperature or defects, which may matter more. The values along a, b and c understate the anisotropy: on the same mesh the principal values of S8 at 300 K are 0.209, 0.631 and 0.798 W/(m K).
The potential has no spins, so magnetic order, its heat capacity and its coupling to the lattice are left out.
No separate long-range electric term is added to the phonons, so the splitting of longitudinal from transverse optical modes is missing at Γ and rough near it.
The values are for a perfect crystal, and assume that the phase survives at each temperature.

Wall time and hardware
The test of anharmonicity, the third-order constants and phono3py's three runs, in the learned potential, for S8 (40 atoms in the cell): 499 s on one H100 and 20 CPU cores, both shared with up to five other calculations.


